# The study of a defect in HSE06 for S1: Dy5Al2N3F12

Its self-consistent runs, the preliminary ones and those for corrections included. Energies and band edges depend on the cutoff and k-points, and different programs and functionals share no zero. A gap that is reported also takes in k-points off these meshes
| Program | Functional | Cutoff (eV) | Cell | Å³/atom | k-points | Energy (eV) | Band edges on its mesh (eV) | Pressure (GPa) | Largest force (eV/Å) |
| --- | --- | --- | --- | --- | --- | --- | --- | --- | --- |
| VASP | r2scan (4f in the core) | 600 | Dy10Al4N6F24 | 13.227 | 13 | −636.02704 |  | 1.111 | 0.0651 |
| VASP | r2scan (4f in the core) | 600 | Dy10Al4N6F24 | 13.227 | 43 | −636.02707 |  | 1.110 | 0.0651 |
| VASP | r2scan (4f in the core) | 600 | Dy10Al4N6F24 | 13.227 | 43 | −636.02706 |  | 1.121 | 0.0666 |
| Our DFT code | hse06 (4f in the core) | 500 | Dy10Al4N6F24 | 13.227 | 6 | −85227.04589 | 7.0822 12.3068 |  |  |
| VASP | r2scan (4f in the core) | 600 | Dy10Al4N6F24 | 13.227 | 22 | −636.02714 |  | 1.110 | 0.0651 |
| VASP | r2scan (4f in the core) | 420 | Dy10Al4N6F24 | 13.227 | 22 | −636.28571 |  | −3.772 | 0.0513 |
| VASP | r2scan+rvv10 (4f in the core) | 420 | Dy10Al4N6F24 | 13.227 | 22 | −626.85145 |  | −4.852 | 0.0507 |
| VASP | hse06 (4f in the core) | 420 | Dy10Al4N6F24 | 13.227 | 2 | −359.86032 |  |  |  |
| Our DFT code | hse06 (4f in the core) | 500 | Dy10Al4N6F24 | 13.227 | 2 | −85226.96401 | 7.0845 12.3140 |  |  |
| Our DFT code | pbesol (4f in the core) | 500 | Dy10Al4N6F24 | 13.227 | 13 | −102484.11970 | 7.5851 11.2711 | 0.004 | 0.2492 |
| Our DFT code | pbesol (4f in the core) | 500 | Dy10Al4N6F24 | 13.227 | 43 | −102484.11965 | 7.5851 11.2711 | 0.004 | 0.2492 |
| Our DFT code | pbesol (4f in the core) | 500 | Dy10Al4N6F24 | 13.227 | 43 | −102484.11965 | 7.5851 11.2711 |  |  |
| Our DFT code | pbesol (4f in the core) | 500 | Dy10Al4N6F24 | 13.227 | 13 | −102484.11970 | 7.5850 11.2711 |  |  |

Its other runs
| Program | Run | Functional | Cutoff or basis | Atoms | k-mesh | Charge | Energy (eV) | Levels round the gap (eV) |
| --- | --- | --- | --- | --- | --- | --- | --- | --- |
| VASP | supercell | pbesol | 420 eV | 88 | one point |  | −624.53704 | 2.257 2.365 6.475 6.779 |
| VASP | supercell | pbesol | 420 eV | 87 | one point | +1 | −621.21156 | 2.203 2.325 5.497 6.515 |
| VASP | supercell | pbesol | 420 eV | 87 | one point | +1 | −621.64917 | 2.261 2.370 6.359 6.516 |
| VASP | supercell | pbesol | 420 eV | 87 | one point | +1 | −621.03802 | 2.199 2.319 5.487 6.566 |
| VASP | supercell | pbesol | 420 eV | 87 | one point | -1 | −610.75946 | 2.290 4.915 6.384 6.583 |
| VASP | supercell | pbesol | 420 eV | 87 | one point | -1 | −610.76232 | 2.283 4.909 6.377 6.581 |
| VASP | supercell | pbesol | 420 eV | 87 | one point | -1 | −610.50551 | 2.292 5.200 6.378 6.648 |
| VASP | supercell | pbesol | 420 eV | 87 | one point |  | −616.15077 | 2.333 5.007 6.422 6.707; 2.220 2.333 6.140 6.445 |
| VASP | supercell | pbesol | 420 eV | 87 | one point |  | −615.94492 | 2.309 4.396 6.394 6.555; 2.208 2.311 5.645 6.428 |
| VASP | supercell | pbesol | 420 eV | 87 | one point |  | −615.55655 | 2.366 5.543 6.517 6.639; 2.245 2.374 6.320 6.617 |
| VASP | supercell | r2scan+rvv10 | 420 eV | 88 | one point |  | −1253.67779 | 2.136 2.246 6.797 7.077 |
| VASP | supercell | r2scan+rvv10 | 420 eV | 87 | one point | +1 | −1249.41318 | 2.130 2.242 6.550 6.761 |
| VASP | supercell | r2scan+rvv10 | 420 eV | 87 | one point | -1 | −1238.53475 | 2.209 4.705 6.660 6.741 |
| VASP | supercell | r2scan+rvv10 | 420 eV | 87 | one point |  | −1244.00858 | 2.202 4.686 6.741 6.981; 2.091 2.203 6.241 6.755 |
| VASP | supercell | hse06 | 420 eV | 87 | one point | +1 | −715.59248 | 1.546 1.659 6.981 7.134 |
| VASP | supercell | hse06 | 420 eV | 88 | one point |  | −719.84101 | 1.546 1.657 7.147 7.412 |
| VASP | supercell | hse06 | 420 eV | 87 | one point |  | −709.96545 | 1.619 4.451 7.091 7.301; 1.508 1.619 6.535 7.105 |
| VASP | supercell | hse06 | 420 eV | 87 | one point | -1 | −704.44780 | 1.617 4.421 7.022 7.093 |
